# The insertion of one atom for S1: NaCr3Cl8O

Its self-consistent runs, the preliminary ones and those for corrections included. Energies and band edges depend on the cutoff and k-points, and different programs and functionals share no zero
| Program | Functional | Cutoff (eV) | Cell | Å³/atom | k-points | Energy (eV) | Pressure (GPa) | Largest force (eV/Å) |
| --- | --- | --- | --- | --- | --- | --- | --- | --- |
| VASP | r2scan+rvv10 (spin) | 600 | Na3Cr6O2Cl16 | 22.978 | 5 | −257.45265 | −5.195 | 1.2382 |
| VASP | r2scan+rvv10 (spin) | 600 | Na3Cr6O2Cl16 | 22.978 | 5 | −257.45268 | −5.196 | 1.2378 |
| VASP | r2scan+rvv10 (spin) | 600 | Na3Cr6O2Cl16 | 20.637 | 5 | −258.73589 | 0.031 | 0.0371 |
| VASP | r2scan+rvv10 (spin) | 600 | Na3Cr6O2Cl16 | 23.312 | 5 | −257.38192 | −5.221 | 1.2386 |
| VASP | r2scan+rvv10 (spin) | 600 | Na3Cr6O2Cl16 | 23.312 | 5 | −257.38192 | −5.220 | 1.2387 |
| VASP | r2scan+rvv10 (spin) | 600 | Na3Cr6O2Cl16 | 20.804 | 5 | −258.65568 | −0.068 | 0.0348 |
| VASP | r2scan+rvv10 (spin) | 600 | Na3Cr6O2Cl16 | 20.682 | 5 | −258.73645 | −0.016 | 0.0308 |
| VASP | r2scan+rvv10 (spin) | 600 | Na3Cr6O2Cl16 | 20.661 | 5 | −258.73428 | 0.013 | 0.0255 |
| VASP | r2scan+rvv10 (spin) | 600 | Na3Cr6O2Cl16 | 20.672 | 5 | −258.73731 | 0.024 | 0.0085 |
| VASP | r2scan+rvv10 (spin) | 600 | Na3Cr6O2Cl16 | 20.672 | 13 | −258.73808 | 0.125 | 0.0103 |
| VASP | r2scan+rvv10 (spin) | 600 | Na2Cr6O2Cl16 | 20.606 | 5 | −253.33355 | 0.014 | 0.0067 |
| VASP | r2scan+rvv10 (spin) | 600 | Na2Cr6O2Cl16 | 20.606 | 13 | −253.33485 | 0.148 | 0.0074 |
| VASP | r2scan+rvv10 (spin) | 600 | Na2Cr6O2Cl16 | 20.631 | 5 | −253.33338 | −0.019 | 0.0073 |
| VASP | r2scan+rvv10 (spin) | 600 | Na2Cr6O2Cl16 | 20.631 | 13 | −253.33488 | 0.096 | 0.0081 |
| VASP | r2scan+rvv10 (spin) | 600 | Na3Cr6O2Cl16 | 20.672 | 13 | −258.73807 | 0.115 | 0.0104 |
| VASP | r2scan+rvv10 (spin) | 500 | Cr2Cl4 | 23.985 | 14 | −64.42566 |  | 0.0244 |
| VASP | r2scan+rvv10 (spin) | 600 | Cr2Cl4 | 22.356 | 10 | −64.52036 | −0.052 | 0.0100 |
| VASP | r2scan+rvv10 (spin) | 600 | Cr2Cl4 | 22.311 | 16 | −64.51986 | 0.019 | 0.0035 |
| VASP | r2scan+rvv10 (spin) | 600 | Cr2Cl4 | 22.311 | 48 | −64.52007 | 0.162 | 0.0031 |
| VASP | r2scan+rvv10 (spin) | 500 | Cr2Cl4 | 22.311 | 18 | −64.46216 |  | 0.0766 |
| VASP | r2scan+rvv10 (spin) | 500 | Cr2Cl4 | 22.311 | 18 | −64.47872 |  | 0.0016 |
| VASP | r2scan+rvv10 (spin) | 500 | Cr4Cl8 | 22.311 | 16 | −128.99126 |  | 0.0086 |
| VASP | r2scan+rvv10 (spin) | 500 | Cr2Cl4 | 22.311 | 22 | −64.47817 |  | 0.0015 |
| VASP | r2scan+rvv10 (spin) | 500 | Cr4Cl8 | 22.311 | 16 | −128.93987 |  | 0.1030 |
| VASP | r2scan+rvv10 (spin) | 500 | Cr2Cl4 | 22.311 | 23 | −64.47872 |  | 0.0015 |
| VASP | r2scan+rvv10 (spin) | 500 | Cr4Cl8 | 22.311 | 12 | −128.99310 |  | 0.0313 |
| VASP | r2scan+rvv10 (spin) | 500 | Cr2Cl4 | 22.311 | 20 | −64.47819 |  | 0.0014 |
| VASP | r2scan+rvv10 (spin) | 500 | Cr4Cl8 | 22.311 | 12 | −128.99681 |  | 0.0713 |
| VASP | r2scan+rvv10 (spin) | 600 | Cr4Cl8 | 22.123 | 7 | −129.08954 | 0.023 | 0.0050 |
| VASP | r2scan+rvv10 (spin) | 500 | Cr2Cl6 | 23.656 | 5 | −79.96390 |  | 0.0427 |
| VASP | r2scan+rvv10 (spin) | 600 | Cr2Cl6 | 22.090 | 5 | −80.05517 | 0.006 | 0.0027 |
| VASP | r2scan+rvv10 | 500 | Cr2Cl6 | 22.090 | 5 | −74.74173 |  | 0.5082 |
| VASP | r2scan+rvv10 (spin) | 500 | Cr2Cl6 | 22.090 | 5 | −80.00688 |  | 0.0051 |
| VASP | r2scan+rvv10 (spin) | 500 | Cr2Cl6 | 22.090 | 5 | −79.98528 |  | 0.0213 |
| VASP | r2scan+rvv10 (spin) | 500 | Cr4Cl12 | 22.090 | 4 | −160.01402 |  | 0.0095 |
| VASP | r2scan+rvv10 (spin) | 500 | Cr2Cl6 | 22.090 | 8 | −80.00794 |  | 0.0037 |
| VASP | r2scan+rvv10 (spin) | 500 | Cr4Cl12 | 22.090 | 4 | −159.97103 |  | 0.0204 |
| VASP | r2scan+rvv10 (spin) | 600 | Cr2Cl6 | 22.090 | 23 | −80.05476 | 0.098 | 0.0023 |
| VASP | r2scan+rvv10 (spin) | 500 | Na1Cl1 | 21.943 | 10 | −13.30872 |  | 0.0000 |
| VASP | r2scan+rvv10 | 600 | Na1Cl1 | 21.407 | 8 | −13.31157 | 0.001 | 0.0000 |
| VASP | r2scan+rvv10 | 600 | Na1Cl1 | 21.407 | 22 | −13.31332 | 0.087 | 0.0000 |
| VASP | r2scan+rvv10 (spin) | 500 | Cr4O6 | 9.773 | 13 | −125.14555 |  | 0.0436 |
| VASP | r2scan+rvv10 (spin) | 600 | Cr4O6 | 9.686 | 10 | −125.20748 | 0.102 | 0.0005 |
| VASP | r2scan+rvv10 | 500 | Cr4O6 | 9.686 | 13 | −117.00098 |  | 1.2994 |
| VASP | r2scan+rvv10 (spin) | 500 | Cr4O6 | 9.686 | 13 | −125.14691 |  | 0.0029 |
| VASP | r2scan+rvv10 (spin) | 500 | Cr4O6 | 9.686 | 13 | −125.13954 |  | 0.4577 |
| VASP | r2scan+rvv10 (spin) | 500 | Cr4O6 | 9.686 | 13 | −125.25606 |  | 0.2017 |
| VASP | r2scan+rvv10 (spin) | 500 | Cr4O6 | 9.686 | 13 | −125.39213 |  | 0.3998 |
| VASP | r2scan+rvv10 (spin) | 500 | Cr8O12 | 9.686 | 16 | −250.62409 |  | 0.5019 |
| VASP | r2scan+rvv10 (spin) | 600 | Cr4O6 | 9.569 | 10 | −125.51719 | 0.011 | 0.0075 |
| VASP | r2scan+rvv10 (spin) | 600 | Cr8O12 | 9.587 | 8 | −250.88161 | 0.012 | 0.0080 |
| VASP | r2scan+rvv10 (spin) | 500 | Cr2Cl6 | 23.791 | 10 | −79.95654 |  | 0.0726 |
| VASP | r2scan+rvv10 (spin) | 600 | Cr2Cl6 | 22.180 | 10 | −80.05294 | 0.008 | 0.0050 |
| VASP | r2scan+rvv10 | 500 | Cr2Cl6 | 22.180 | 10 | −74.76013 |  | 0.4716 |
| VASP | r2scan+rvv10 (spin) | 500 | Cr2Cl6 | 22.180 | 10 | −80.00566 |  | 0.0052 |
| VASP | r2scan+rvv10 (spin) | 500 | Cr2Cl6 | 22.180 | 10 | −79.98527 |  | 0.0255 |
| VASP | r2scan+rvv10 (spin) | 500 | Cr4Cl12 | 22.180 | 6 | −159.99714 |  | 0.0337 |
| VASP | r2scan+rvv10 (spin) | 500 | Cr2Cl6 | 22.180 | 11 | −80.00527 |  | 0.0060 |
| VASP | r2scan+rvv10 (spin) | 500 | Cr4Cl12 | 22.180 | 6 | −159.97905 |  | 0.0305 |
| VASP | r2scan+rvv10 (spin) | 500 | Cr4Cl12 | 22.180 | 6 | −160.00964 |  | 0.0102 |
| VASP | r2scan+rvv10 (spin) | 600 | Cr2Cl6 | 22.180 | 39 | −80.05272 | 0.092 | 0.0057 |
| VASP | r2scan+rvv10 (spin) | 500 | Na1Cr2Cl6 | 23.131 | 7 | −85.25808 |  | 0.0445 |
| VASP | r2scan+rvv10 (spin) | 600 | Na1Cr2Cl6 | 22.091 | 13 | −85.33769 | 0.003 | 0.0097 |
| VASP | r2scan+rvv10 (spin) | 500 | Na1Cr2Cl6 | 22.091 | 16 | −85.23362 |  | 0.0637 |
| VASP | r2scan+rvv10 (spin) | 500 | Na1Cr2Cl6 | 22.091 | 16 | −85.29410 |  | 0.0079 |
| VASP | r2scan+rvv10 (spin) | 500 | Na2Cr4Cl12 | 22.091 | 9 | −170.48238 |  | 0.0399 |
| VASP | r2scan+rvv10 (spin) | 500 | Na1Cr2Cl6 | 22.091 | 18 | −85.29211 |  | 0.0098 |
| VASP | r2scan+rvv10 (spin) | 500 | Na2Cr4Cl12 | 22.091 | 22 | −170.61436 |  | 0.3440 |
| VASP | r2scan+rvv10 (spin) | 500 | Na1Cr2Cl6 | 22.087 | 24 | −85.34248 |  | 0.2464 |
| VASP | r2scan+rvv10 (spin) | 500 | Na1Cr2Cl6 | 22.091 | 13 | −85.29199 |  | 0.0107 |
| VASP | r2scan+rvv10 (spin) | 500 | Na1Cr2Cl6 | 22.087 | 24 | −85.33937 |  | 0.2720 |
| VASP | r2scan+rvv10 (spin) | 500 | Na1Cr2Cl6 | 22.087 | 24 | −85.28922 |  | 0.2731 |
| VASP | r2scan+rvv10 (spin) | 500 | Na1Cr2Cl6 | 22.087 | 24 | −85.29800 |  | 0.3172 |
| VASP | r2scan+rvv10 (spin) | 600 | Na2Cr4Cl12 | 22.240 | 11 | −170.85132 | −0.024 | 0.0198 |
| VASP | r2scan+rvv10 (spin) | 600 | Na2Cr4Cl12 | 22.240 | 42 | −170.86008 | 0.095 | 0.0121 |
| VASP | r2scan+rvv10 (spin) | 500 | Na6Cr1Cl8 | 22.709 | 3 | −111.76241 |  | 0.0486 |
| VASP | r2scan+rvv10 (spin) | 600 | Na6Cr1Cl8 | 22.297 | 4 | −111.81539 | −0.017 | 0.0111 |
| VASP | r2scan+rvv10 (spin) | 500 | Na12Cr2Cl16 | 22.297 | 10 | −223.72338 |  | 0.4855 |
| VASP | r2scan+rvv10 (spin) | 500 | Na6Cr1Cl8 | 22.297 | 8 | −111.78397 |  | 0.0091 |
| VASP | r2scan+rvv10 (spin) | 500 | Na6Cr1Cl8 | 22.293 | 6 | −111.89023 |  | 0.4014 |
| VASP | r2scan+rvv10 (spin) | 500 | Na6Cr1Cl8 | 22.297 | 4 | −111.78540 |  | 0.0114 |
| VASP | r2scan+rvv10 (spin) | 500 | Na6Cr1Cl8 | 22.293 | 6 | −111.90841 |  | 0.3702 |
| VASP | r2scan+rvv10 (spin) | 500 | Na6Cr1Cl8 | 22.293 | 6 | −111.77700 |  | 0.0330 |
| VASP | r2scan+rvv10 (spin) | 500 | Na6Cr1Cl8 | 22.293 | 6 | −111.77630 |  | 0.0320 |
| VASP | r2scan+rvv10 (spin) | 600 | Na12Cr2Cl16 | 22.400 | 4 | −223.99385 | −0.059 | 0.0330 |
